# Self-consistent phonons for S32: TlAgAs3AuO9

Its self-consistent runs, the preliminary ones and those for corrections included. Energies and band edges depend on the cutoff and k-points, and different programs and functionals share no zero. A gap that is reported also takes in k-points off these meshes
| Program | Functional | Cutoff (eV) | Cell | Å³/atom | k-points | Energy (eV) | Band edges on its mesh (eV) | Pressure (GPa) | Largest force (eV/Å) |
| --- | --- | --- | --- | --- | --- | --- | --- | --- | --- |
| Our DFT code | r2scan+rvv10 | 500 | Tl2Ag2Au2As6O18 | 12.942 | 12 | −103830.01253 | 9.4869 11.1349 | −0.628 | 0.0905 |
| Our DFT code | r2scan+rvv10 | 500 | Tl2Ag2Au2As6O18 | 12.899 | 12 | −103830.01640 | 9.5404 11.2001 | 0.000 | 0.0096 |
| Our DFT code | r2scan+rvv10 | 500 | Tl2Ag2Au2As6O18 | 12.899 | 37 | −103830.01717 | 9.5340 11.2001 | 0.000 | 0.0090 |
| Our DFT code | r2scan+rvv10 | 500 | Tl2Ag2Au2As6O18 | 12.899 | 12 | −103830.01718 | 9.4658 11.3427 | 0.000 | 0.0091 |
| Our DFT code | r2scan+rvv10 | 500 | Tl4Ag4Au4As12O36 | 13.239 | 6 | −207651.41199 | 9.1824 10.7802 | 0.083 | 4.7210 |
| Our DFT code | r2scan+rvv10 | 500 | Tl4Ag4Au4As12O36 | 13.239 | 6 | −207652.50846 | 8.9753 10.6581 | −0.839 | 4.4777 |
| Our DFT code | r2scan+rvv10 | 500 | Tl4Ag4Au4As12O36 | 13.239 | 6 | −207653.87265 | 9.0009 10.5751 | −1.878 | 5.0008 |
| Our DFT code | r2scan+rvv10 | 500 | Tl4Ag4Au4As12O36 | 13.239 | 6 | −207651.34842 | 9.0719 10.5745 | −0.621 | 7.9687 |
| Our DFT code | r2scan+rvv10 | 500 | Tl4Ag4Au4As12O36 | 13.239 | 6 | −207652.82219 | 8.9864 10.5980 | −1.438 | 4.0907 |
| Our DFT code | r2scan+rvv10 | 500 | Tl4Ag4Au4As12O36 | 13.239 | 6 | −207652.60622 | 9.0927 10.5951 | −1.063 | 4.3698 |
| Our DFT code | r2scan+rvv10 | 500 | Tl4Ag4Au4As12O36 | 13.239 | 6 | −207653.65409 | 9.1102 10.7330 | −1.316 | 4.6318 |
| Our DFT code | r2scan+rvv10 | 500 | Tl4Ag4Au4As12O36 | 13.239 | 6 | −207654.51480 | 9.0487 10.7148 | −1.969 | 3.6932 |
| Our DFT code | r2scan+rvv10 | 500 | Tl4Ag4Au4As12O36 | 13.239 | 6 | −207653.07988 | 9.0835 10.6018 | −1.188 | 4.6137 |
| Our DFT code | r2scan+rvv10 | 500 | Tl4Ag4Au4As12O36 | 13.239 | 6 | −207651.48597 | 8.9646 10.5986 | −1.379 | 5.2628 |
| Our DFT code | r2scan+rvv10 | 500 | Tl4Ag4Au4As12O36 | 13.239 | 6 | −207651.48953 | 9.0440 10.6211 | −0.865 | 3.8382 |
| Our DFT code | r2scan+rvv10 | 500 | Tl4Ag4Au4As12O36 | 13.239 | 6 | −207652.70184 | 8.9930 10.7356 | −0.844 | 4.4854 |
| Our DFT code | r2scan+rvv10 | 500 | Tl4Ag4Au4As12O36 | 13.239 | 6 | −207652.30888 | 9.1614 10.6315 | −0.309 | 5.3585 |
| Our DFT code | r2scan+rvv10 | 500 | Tl4Ag4Au4As12O36 | 13.239 | 6 | −207651.86081 | 8.9592 10.6137 | −1.600 | 5.0342 |
